# Phonons of SmAuBr6 in DFT: Sm4Au3Br11

Calculated with VASP (r²SCAN+rVV10) and phonopy.

## The displacements

| Run | Atom | Displacement (Å) | Energy above the undisplaced cell (meV) | Restoring force over displacement (eV/Å²) | Electronic steps |
| --- | --- | --- | --- | --- | --- |
| 1 | Br 1 | −0.0183 0.0080 −0.0001 | −1.86 | 2.273 | 40 |
| 2 | Br 1 | −0.0102 −0.0067 −0.0159 | −0.52 | 3.039 | 5 |
| 3 | Br 1 | −0.0048 −0.0126 0.0148 | −0.39 | 4.714 | 5 |
| 4 | Br 5 | −0.0183 0.0080 −0.0001 | −0.88 | 1.759 | 5 |
| 5 | Br 5 | −0.0102 −0.0067 −0.0159 | −0.60 | 2.521 | 5 |
| 6 | Br 5 | −0.0048 −0.0126 0.0148 | −0.35 | 4.349 | 5 |
| 7 | Br 9 | −0.0183 0.0080 −0.0001 | −0.51 | 2.733 | 5 |
| 8 | Br 9 | −0.0102 −0.0067 −0.0159 | 0.74 | 9.629 | 5 |
| 9 | Br 9 | −0.0048 −0.0126 0.0148 | −0.94 | 1.431 | 5 |
| 10 | Br 13 | −0.0183 0.0080 −0.0001 | 1.13 | 5.442 | 5 |
| 11 | Br 13 | −0.0102 −0.0067 −0.0159 | −0.10 | 5.301 | 5 |
| 12 | Br 13 | −0.0048 −0.0126 0.0148 | 0.23 | 6.837 | 5 |
| 13 | Br 17 | −0.0183 0.0080 −0.0001 | −1.79 | 3.368 | 5 |
| 14 | Br 17 | −0.0102 −0.0067 −0.0159 | 0.09 | 6.377 | 5 |
| 15 | Br 17 | −0.0048 −0.0126 0.0148 | −0.32 | 3.538 | 5 |
| 16 | Br 21 | −0.0183 0.0080 −0.0001 | −0.15 | 6.192 | 5 |
| 17 | Br 21 | −0.0102 −0.0067 −0.0159 | −0.52 | 3.525 | 5 |
| 18 | Br 21 | −0.0048 −0.0126 0.0148 | 1.17 | 5.545 | 5 |
| 19 | Sm 25 | −0.0183 0.0080 −0.0001 | −0.52 | 4.306 | 5 |
| 20 | Sm 25 | −0.0102 −0.0067 −0.0159 | −0.56 | 5.918 | 5 |
| 21 | Sm 25 | −0.0048 −0.0126 0.0148 | −1.55 | 4.308 | 5 |
| 22 | Au 29 | −0.0183 0.0080 −0.0001 | 1.64 | 13.680 | 5 |
| 23 | Au 29 | −0.0102 −0.0067 −0.0159 | 3.04 | 20.757 | 5 |
| 24 | Au 29 | −0.0048 −0.0126 0.0148 | 1.13 | 11.585 | 5 |
| 25 | Au 31 | −0.0183 0.0080 −0.0001 | 1.20 | 11.306 | 5 |
| 26 | Au 31 | −0.0102 −0.0067 −0.0159 | 2.84 | 20.289 | 5 |
| 27 | Au 31 | −0.0048 −0.0126 0.0148 | 1.87 | 14.978 | 5 |
| 28 | Br 1 | 0.0183 −0.0080 0.0001 | −0.56 | 2.761 | 40 |
| 29 | Br 1 | 0.0102 0.0067 0.0159 | −0.42 | 2.919 | 5 |
| 30 | Br 1 | 0.0048 0.0126 −0.0148 | −0.55 | 2.832 | 5 |
| 31 | Br 5 | 0.0183 −0.0080 0.0001 | −0.86 | 0.837 | 5 |
| 32 | Br 5 | 0.0102 0.0067 0.0159 | 0.38 | 3.576 | 5 |
| 33 | Br 5 | 0.0048 0.0126 −0.0148 | 0.98 | 4.574 | 5 |
| 34 | Br 9 | 0.0183 −0.0080 0.0001 | −0.58 | 3.445 | 5 |
| 35 | Br 9 | 0.0102 0.0067 0.0159 | 1.10 | 11.133 | 5 |
| 36 | Br 9 | 0.0048 0.0126 −0.0148 | −1.03 | 0.588 | 5 |
| 37 | Br 13 | 0.0183 −0.0080 0.0001 | −0.13 | 5.082 | 5 |
| 38 | Br 13 | 0.0102 0.0067 0.0159 | −0.14 | 5.918 | 5 |
| 39 | Br 13 | 0.0048 0.0126 −0.0148 | 1.51 | 7.215 | 5 |
| 40 | Br 17 | 0.0183 −0.0080 0.0001 | −1.89 | 2.317 | 5 |
| 41 | Br 17 | 0.0102 0.0067 0.0159 | −1.32 | 5.767 | 5 |
| 42 | Br 17 | 0.0048 0.0126 −0.0148 | −0.39 | 3.643 | 5 |
| 43 | Br 21 | 0.0183 −0.0080 0.0001 | −0.10 | 4.897 | 5 |
| 44 | Br 21 | 0.0102 0.0067 0.0159 | −0.58 | 2.784 | 5 |
| 45 | Br 21 | 0.0048 0.0126 −0.0148 | 0.15 | 6.101 | 5 |
| 46 | Sm 25 | 0.0183 −0.0080 0.0001 | −0.65 | 3.479 | 5 |
| 47 | Sm 25 | 0.0102 0.0067 0.0159 | −2.18 | 2.290 | 5 |
| 48 | Sm 25 | 0.0048 0.0126 −0.0148 | −0.33 | 6.422 | 5 |
| 49 | Au 29 | 0.0183 −0.0080 0.0001 | 1.64 | 13.684 | 5 |
| 50 | Au 29 | 0.0102 0.0067 0.0159 | 3.04 | 20.756 | 5 |
| 51 | Au 29 | 0.0048 0.0126 −0.0148 | 1.13 | 11.584 | 5 |
| 52 | Au 31 | 0.0183 −0.0080 0.0001 | 1.20 | 11.303 | 5 |
| 53 | Au 31 | 0.0102 0.0067 0.0159 | 2.84 | 20.290 | 5 |
| 54 | Au 31 | 0.0048 0.0126 −0.0148 | 1.88 | 14.975 | 5 |

## The run that the report quotes

```
       N       E                     dE             d eps       ncg     rms          rms(c)
DAV:   1    -0.691006625554E+03   -0.69101E+03   -0.84402E-06  5072   0.200E-02    0.835E-03
DAV:   2    -0.691006625504E+03    0.50393E-07   -0.21000E-06  4280   0.142E-02    0.633E-03
DAV:   3    -0.691006625503E+03    0.98225E-09   -0.11476E-06  4032   0.113E-02    0.512E-03
DAV:   4    -0.691006625612E+03   -0.10971E-06   -0.93574E-07  3968   0.748E-03    0.441E-03
DAV:   5    -0.691006625732E+03   -0.11954E-06   -0.71331E-07  3776   0.657E-03
   1 F= -.69100663E+03 E0= -.69100663E+03  d E =-.127547E-11  mag=    20.0000
```

```
  FREE ENERGIE OF THE ION-ELECTRON SYSTEM (eV)
  ---------------------------------------------------
  free  energy   TOTEN  =      -691.00662573 eV

  energy  without entropy=     -691.00662573  energy(sigma->0) =     -691.00662573
 POSITION                                       TOTAL-FORCE (eV/Angst)
 -----------------------------------------------------------------------------------
     -6.96315     -1.85769     -4.79147        -0.003954     -0.012867      0.004461
     -9.68627     -1.85769      3.60930        -0.009158     -0.005891      0.005944
     -9.32365     -5.30128      4.67327        -0.006620     -0.008110      0.016739
     -6.60052     -5.30128     -3.72749         0.003959      0.015602     -0.002806
     -7.96208     -9.01666      0.47289        -0.006568      0.006916      0.021505
     -7.96208     -1.85769      0.47289        -0.003014      0.015566      0.014013
     -8.32471      1.85769     -0.59108        -0.011499      0.006940      0.004885
     -8.32471     -5.30128     -0.59108         0.002705     -0.017801     -0.012321
     -6.70348     -6.42931      2.36015        -0.084730     -0.095525     -0.133599
    -12.12376     -2.84983     -6.09972         0.005971     -0.012702      0.001541
     -9.58331     -0.72966     -2.47834        -0.005853      0.011223     -0.001919
     -4.16304     -4.30914      5.98152        -0.074655     -0.080407     -0.107534
    -10.94487     -6.42932      1.72204         0.009006      0.004834      0.014574
     -2.80148     -2.84984      1.78114        -0.001374      0.001735      0.008221
     -5.34192     -0.72965     -1.84024        -0.003887     -0.001322     -0.011777
    -13.48532     -4.30913     -1.89933         0.009330      0.011944      0.011960
     -4.94971     -3.95333     -0.76373        -0.005742      0.002693     -0.001722
    -13.09311     -7.53282     -0.82283         0.022718      0.012181      0.010120
    -11.33708     -3.20564      0.64554         0.011794      0.000232      0.005734
     -3.19368      0.37385      0.70463         0.006461     -0.006841      0.001697
     -4.55525     -7.53282      4.90502        -0.004142     -0.001729     -0.016294
     -9.97552     -3.95333     -3.55485        -0.012701      0.005728     -0.003867
    -11.73155      0.37385     -5.02321         0.013643     -0.004640      0.003021
     -6.31127     -3.20564      3.43665        -0.003635     -0.010583     -0.017436
     -8.82418     -4.15902      2.04109        -0.033223      0.021854     -0.047898
     -6.10105     -4.15902     -6.35967        -0.012031     -0.010150     -0.039116
     -7.46262     -2.99995     -2.15929         0.006241     -0.000410      0.026379
    -10.18574     -2.99995      6.24148        -0.045249      0.013188     -0.058301
     -5.44342     -5.37594      4.15497         0.232998      0.146940      0.311950
    -10.85353     -1.78974     -4.28903         0.001237     -0.002215      0.001257
    -12.21510     -5.36923     -0.08865        -0.002979     -0.008169     -0.015529
     -4.07170     -1.78974     -0.02955         0.004949      0.001788      0.006119
 -----------------------------------------------------------------------------------
    total drift:                                0.000811     -0.000209      0.000025
```

## Frequencies at the wave vectors that the supercell holds, in THz

These are from the first fit of the force constants. A later check found its lowest frequency to be probably too deep, though that mode's sign isn't settled, and the report gives the correction.

(0.500, 0.500, 0.000): 1.01i 0.85i 0.78 0.89 1.09 1.11 1.15 1.22 1.48 1.58 1.59 1.69 2.02 2.02 2.14 2.15 2.24 2.26 2.28 2.47 2.52 2.63 2.87 2.92 3.05 3.06 3.45 3.61 3.72 3.78 3.86 4.02 4.16 4.17 4.25 4.30 4.57 4.63 4.95 5.17 5.66 5.68 6.16 6.40 7.16 7.34 7.41 7.50

Further known sources of error: the form of the fit or interpolation.
